# Thermal expansion and heat capacity: K2Tl2Ag2Sn9Au3Cl27, polymorph S6

The nominal charges in K2Tl2Ag2Sn9Au3Cl27 are K +1, Tl +1, Ag +1, Sn +2, Au +1 and Cl -1.

The phonons here are calculated in the learned interatomic potential that was used for the structure search.

## Polymorph S6

The structure (P1, 45 atoms) was taken from DFT and relaxed again in the learned potential, since phonons need a structure at rest in the forces that are used. Its volume went from 28.929 to 28.860 Å³ per atom, a change of −0.2%, and the furthest that an atom moved within the cell was 0.161 Å. The conventional cell is then a = 10.177, b = 10.545 and c = 12.852 Å, with α = 106.3°, β = 91.7° and γ = 100.1°.

The force constants come from moving each of the 45 atoms of the primitive cell by ±0.02 Å along three axes, in a supercell of 1575 atoms whose shortest repeat is 37.3 Å. On a mesh of 8×8×6 wave vectors, which avoids Γ, the frequencies reach 10.83 THz and average 3.98 THz. As interpolated, the lowest is imaginary, at 0.31i THz, and the 0.63% of the modes that are imaginary or under 0.1 THz are left out of every sum.

The softest interpolated modes were calculated again in supercells that hold their wave vectors, which are given in the conventional cell's reciprocal axes.

| q | Atoms in the supercell | Lowest mode as interpolated (THz) | Calculated directly (THz) |
| --- | --- | --- | --- |
| (−2/5, −2/5, 2/5) | 225 | 0.31i | 0.31i |
| (1/2, 1/2, 1/2) | 90 | 0.30i | 0.32i |

The harmonic modes give the following.

| T (K) | Heat capacity at a fixed cell (J/(K mol of atoms)) | Vibrational entropy (J/(K mol of atoms)) |
| --- | --- | --- |
| 50 | 11.86 | 9.80 |
| 100 | 18.05 | 20.21 |
| 150 | 20.90 | 28.13 |
| 200 | 22.34 | 34.37 |
| 250 | 23.13 | 39.44 |
| 300 | 23.60 | 43.71 |
| 350 | 23.89 | 47.37 |
| 400 | 24.09 | 50.57 |
| 450 | 24.23 | 53.42 |
| 500 | 24.34 | 55.98 |
| 600 | 24.47 | 60.43 |
| 700 | 24.55 | 64.21 |
| 800 | 24.61 | 67.49 |
| 900 | 24.64 | 70.39 |
| 1000 | 24.67 | 72.99 |

As a test, six supercells were drawn from the harmonic phonons' own distribution of displacements, with zero-point motion. This is the rms force that the harmonic constants miss in them, as a share of the whole, at the first of 100, 300 and 600 K where it passes 40%. The test's supercell is smaller than the phonons', and has harmonic constants of its own. A large share need not shift an element's mean frequency much.

| T (K) | All atoms of S6 | Cl | K | Ag | Sn | Au | Tl |
| --- | --- | --- | --- | --- | --- | --- | --- |
| 100 | 22% | 23% | 35% | 41% | 20% | 17% | 32% |
| 300 | 45% | 47% | 66% | 68% | 38% | 31% | 54% |

Polymorph S6's thermal expansion couldn't be calculated. It has atoms that moved by 0.74 Å under one sign of the yy strain and 0.04 Å under the other, and so fell into another minimum, which spoils the derivatives with strain. With the force constants interpolated between the supercell's own wave vectors, S6 has imaginary modes down to 0.31i THz, which are left out of any sum that meets them. At q = (1/2, 1/2, 1/2) in the conventional cell's reciprocal axes, interpolation gives 0.30i THz, and a supercell that holds that wave vector gives 0.32i THz. So the structure may distort when cold, and values that hang on the lowest modes are unsure. In S6 45% of the rms force at 300 K isn't harmonic, so its values at that temperature and above are rough. For Ag in S6 41% of the rms force isn't harmonic at 100 K, so that element's motion is rough from there. No separate long-range electric term is added to the phonons, so the splitting of longitudinal from transverse optical modes is missing at Γ and rough near it. Values above room temperature assume that the phase survives.
